# Tests for magnetic moments: Ba3Ta4Ga13

Ba3Ta4Ga13 is treated as an alloy, with no charges.

Our DFT code, spin-polarised r²SCAN, polymorph F2 (state F2-13), seeded moments: parallel (some lines and columns)
Crystal: 40 atoms, lattice volume = 869.769 Å³
Starting moments: Σ|m| = 40 μB on 40 of 40 sites
SCF iter   1: F=-213880.786836 eV  dr2=2.99e1  M=4.010 μB ∫|m|=4.018 μB
SCF iter   2: F=-213890.662581 eV  dr2=1.61e1  M=3.205 μB ∫|m|=3.220 μB
SCF iter  11: F=-213900.701508 eV  dr2=2.07e-4  M=-0.063 μB ∫|m|=0.108 μB
SCF iter  21: F=-213900.701881 eV  dr2=3.25e-10  M=0.000 μB ∫|m|=0.000 μB
SCF converged after 21 iterations
Magnetization: 0.0000 μB (251.0000 up, 251.0000 down)
Absolute magnetization: 0.0002 μB (∫|ρ↑−ρ↓|, with the PAW one-centre terms)
E sigma→0 (E₀):  -213900.663679 eV

Our DFT code, spin-polarised r²SCAN, polymorph F2 (state F2-13), seeded moments: opposed 1 (some lines and columns)
Crystal: 40 atoms, lattice volume = 869.769 Å³
Starting moments: Σ|m| = 40 μB on 40 of 40 sites
SCF iter   1: F=-213881.489047 eV  dr2=2.93e1  M=0.149 μB ∫|m|=4.958 μB
SCF iter   2: F=-213890.793522 eV  dr2=1.58e1  M=0.194 μB ∫|m|=4.328 μB
SCF iter  11: F=-213900.701371 eV  dr2=3.09e-4  M=0.005 μB ∫|m|=0.120 μB
SCF iter  21: F=-213900.701881 eV  dr2=6.97e-10  M=0.000 μB ∫|m|=0.000 μB
SCF converged after 21 iterations
Magnetization: 0.0001 μB (251.0000 up, 251.0000 down)
Absolute magnetization: 0.0004 μB (∫|ρ↑−ρ↓|, with the PAW one-centre terms)
E sigma→0 (E₀):  -213900.663679 eV

Our DFT code, spin-polarised r²SCAN, polymorph F2 (state F2-13), seeded moments: opposed 2 (some lines and columns)
Crystal: 40 atoms, lattice volume = 869.769 Å³
Starting moments: Σ|m| = 40 μB on 40 of 40 sites
SCF iter   1: F=-213881.610094 eV  dr2=2.91e1  M=0.074 μB ∫|m|=4.852 μB
SCF iter   2: F=-213890.881433 eV  dr2=1.57e1  M=0.050 μB ∫|m|=4.189 μB
SCF iter  11: F=-213900.701491 eV  dr2=3.58e-4  M=0.012 μB ∫|m|=0.086 μB
SCF iter  21: F=-213900.701881 eV  dr2=3.26e-10  M=0.000 μB ∫|m|=0.000 μB
SCF converged after 21 iterations
Magnetization: 0.0000 μB (251.0000 up, 251.0000 down)
Absolute magnetization: 0.0002 μB (∫|ρ↑−ρ↓|, with the PAW one-centre terms)
E sigma→0 (E₀):  -213900.663679 eV

Fixed total moments in r²SCAN, polymorph F2 (state F2-13)
M (μB a cell)  E (eV)         above M = 0 (meV a cell)
1.0            -213900.64795  15.73
2.0            -213900.58728  76.39
4.0            -213900.32984  333.84
8.0            -213899.238    1425.68
16.0           -213895.05754  5606.14

Our DFT code, spin-polarised r²SCAN, polymorph S2, seeded moments: parallel (some lines and columns)
Crystal: 40 atoms, lattice volume = 835.444 Å³
Starting moments: Σ|m| = 40 μB on 40 of 40 sites
SCF iter   1: F=-213857.810763 eV  dr2=5.33e1  M=4.012 μB ∫|m|=4.015 μB
SCF iter   2: F=-213886.602831 eV  dr2=1.99e1  M=3.276 μB ∫|m|=3.281 μB
SCF iter  11: F=-213900.533157 eV  dr2=5.26e-4  M=-0.074 μB ∫|m|=0.090 μB
SCF iter  20: F=-213900.533267 eV  dr2=4.64e-9  M=0.000 μB ∫|m|=0.000 μB
SCF converged after 20 iterations
Magnetization: 0.0003 μB (251.0001 up, 250.9999 down)
Absolute magnetization: 0.0004 μB (∫|ρ↑−ρ↓|, with the PAW one-centre terms)
E sigma→0 (E₀):  -213900.487447 eV

Our DFT code, spin-polarised r²SCAN, polymorph S2, seeded moments: opposed 1 (some lines and columns)
Crystal: 40 atoms, lattice volume = 835.444 Å³
Starting moments: Σ|m| = 40 μB on 40 of 40 sites
SCF iter   1: F=-213857.823184 eV  dr2=5.33e1  M=0.310 μB ∫|m|=4.846 μB
SCF iter   2: F=-213888.318235 eV  dr2=1.79e1  M=0.192 μB ∫|m|=4.093 μB
SCF iter  11: F=-213900.532809 eV  dr2=5.73e-4  M=-0.004 μB ∫|m|=0.086 μB
SCF iter  20: F=-213900.533267 eV  dr2=1.75e-9  M=-0.000 μB ∫|m|=0.000 μB
SCF converged after 20 iterations
Magnetization: -0.0000 μB (251.0000 up, 251.0000 down)
Absolute magnetization: 0.0002 μB (∫|ρ↑−ρ↓|, with the PAW one-centre terms)
E sigma→0 (E₀):  -213900.487447 eV

Our DFT code, spin-polarised r²SCAN, polymorph S2, seeded moments: opposed 2 (some lines and columns)
Crystal: 40 atoms, lattice volume = 835.444 Å³
Starting moments: Σ|m| = 40 μB on 40 of 40 sites
SCF iter   1: F=-213858.138347 eV  dr2=5.30e1  M=-0.059 μB ∫|m|=4.846 μB
SCF iter   2: F=-213888.269150 eV  dr2=1.79e1  M=0.027 μB ∫|m|=4.061 μB
SCF iter  11: F=-213900.533112 eV  dr2=3.02e-4  M=-0.006 μB ∫|m|=0.039 μB
SCF iter  20: F=-213900.533267 eV  dr2=1.15e-9  M=-0.000 μB ∫|m|=0.000 μB
SCF converged after 20 iterations
Magnetization: -0.0000 μB (251.0000 up, 251.0000 down)
Absolute magnetization: 0.0001 μB (∫|ρ↑−ρ↓|, with the PAW one-centre terms)
E sigma→0 (E₀):  -213900.487447 eV

Fixed total moments in r²SCAN, polymorph S2
M (μB a cell)  E (eV)         above M = 0 (meV a cell)
1.0            -213900.47426  13.19
2.0            -213900.4259   61.55
4.0            -213900.18468  302.77
8.0            -213899.07973  1407.72
16.0           -213894.59628  5891.16

Our DFT code, spin-polarised r²SCAN, polymorph F1-4, seeded moments: parallel (some lines and columns)
Crystal: 40 atoms, lattice volume = 858.518 Å³
Starting moments: Σ|m| = 40 μB on 40 of 40 sites
SCF iter   1: F=-213886.361125 eV  dr2=2.44e1  M=4.211 μB ∫|m|=4.217 μB
SCF iter   2: F=-213894.267760 eV  dr2=1.26e1  M=3.505 μB ∫|m|=3.511 μB
SCF iter  11: F=-213900.973252 eV  dr2=6.08e-4  M=0.209 μB ∫|m|=0.303 μB
SCF iter  21: F=-213900.974985 eV  dr2=8.08e-10  M=-0.000 μB ∫|m|=0.000 μB
SCF converged after 21 iterations
Magnetization: -0.0001 μB (251.0000 up, 251.0000 down)
Absolute magnetization: 0.0003 μB (∫|ρ↑−ρ↓|, with the PAW one-centre terms)
E sigma→0 (E₀):  -213900.931900 eV

Our DFT code, spin-polarised r²SCAN, polymorph F1-4, seeded moments: opposed 1 (some lines and columns)
Crystal: 40 atoms, lattice volume = 858.518 Å³
Starting moments: Σ|m| = 40 μB on 40 of 40 sites
SCF iter   1: F=-213885.608532 eV  dr2=2.52e1  M=-0.082 μB ∫|m|=4.845 μB
SCF iter   2: F=-213894.458281 eV  dr2=1.22e1  M=-0.010 μB ∫|m|=4.224 μB
SCF iter  11: F=-213900.974382 eV  dr2=1.63e-4  M=0.045 μB ∫|m|=0.177 μB
SCF iter  21: F=-213900.974985 eV  dr2=4.12e-10  M=0.000 μB ∫|m|=0.000 μB
SCF converged after 21 iterations
Magnetization: 0.0001 μB (251.0000 up, 251.0000 down)
Absolute magnetization: 0.0002 μB (∫|ρ↑−ρ↓|, with the PAW one-centre terms)
E sigma→0 (E₀):  -213900.931900 eV

Our DFT code, spin-polarised r²SCAN, polymorph F1-4, seeded moments: opposed 2 (some lines and columns)
Crystal: 40 atoms, lattice volume = 858.518 Å³
Starting moments: Σ|m| = 40 μB on 40 of 40 sites
SCF iter   1: F=-213885.549360 eV  dr2=2.53e1  M=0.066 μB ∫|m|=4.753 μB
SCF iter   2: F=-213894.367524 eV  dr2=1.24e1  M=0.096 μB ∫|m|=4.097 μB
SCF iter  11: F=-213900.974311 eV  dr2=2.65e-4  M=0.038 μB ∫|m|=0.175 μB
SCF iter  21: F=-213900.974985 eV  dr2=1.11e-9  M=0.000 μB ∫|m|=0.000 μB
SCF converged after 21 iterations
Magnetization: 0.0001 μB (251.0000 up, 251.0000 down)
Absolute magnetization: 0.0003 μB (∫|ρ↑−ρ↓|, with the PAW one-centre terms)
E sigma→0 (E₀):  -213900.931900 eV

Fixed total moments in r²SCAN, polymorph F1-4
M (μB a cell)  E (eV)         above M = 0 (meV a cell)
1.0            -213900.91902  12.88
2.0            -213900.87227  59.63
4.0            -213900.64029  291.61
8.0            -213899.55945  1372.45
16.0           -213895.36046  5571.44

Our DFT code, spin-polarised r²SCAN, polymorph F1-6, seeded moments: parallel (some lines and columns)
Crystal: 40 atoms, lattice volume = 856.003 Å³
Starting moments: Σ|m| = 40 μB on 40 of 40 sites
SCF iter   1: F=-213882.579840 eV  dr2=2.85e1  M=3.720 μB ∫|m|=3.729 μB
SCF iter   2: F=-213892.812911 eV  dr2=1.40e1  M=3.197 μB ∫|m|=3.206 μB
SCF iter  12: F=-213901.049581 eV  dr2=1.30e-4  M=0.065 μB ∫|m|=0.142 μB
SCF iter  22: F=-213901.050010 eV  dr2=1.65e-10  M=0.000 μB ∫|m|=0.001 μB
SCF converged after 22 iterations
Magnetization: 0.0003 μB (251.0002 up, 250.9998 down)
Absolute magnetization: 0.0005 μB (∫|ρ↑−ρ↓|, with the PAW one-centre terms)
E sigma→0 (E₀):  -213901.008999 eV

Our DFT code, spin-polarised r²SCAN, polymorph F1-6, seeded moments: opposed 1 (some lines and columns)
Crystal: 40 atoms, lattice volume = 856.003 Å³
Starting moments: Σ|m| = 40 μB on 40 of 40 sites
SCF iter   1: F=-213882.256472 eV  dr2=2.88e1  M=0.713 μB ∫|m|=4.807 μB
SCF iter   2: F=-213892.761158 eV  dr2=1.39e1  M=0.557 μB ∫|m|=4.163 μB
SCF iter  12: F=-213901.049400 eV  dr2=2.47e-4  M=0.020 μB ∫|m|=0.179 μB
SCF iter  22: F=-213901.050010 eV  dr2=3.03e-10  M=0.000 μB ∫|m|=0.000 μB
SCF converged after 22 iterations
Magnetization: 0.0001 μB (251.0000 up, 251.0000 down)
Absolute magnetization: 0.0004 μB (∫|ρ↑−ρ↓|, with the PAW one-centre terms)
E sigma→0 (E₀):  -213901.008999 eV

Our DFT code, spin-polarised r²SCAN, polymorph F1-6, seeded moments: opposed 2 (some lines and columns)
Crystal: 40 atoms, lattice volume = 856.003 Å³
Starting moments: Σ|m| = 40 μB on 40 of 40 sites
SCF iter   1: F=-213882.228498 eV  dr2=2.88e1  M=0.372 μB ∫|m|=4.855 μB
SCF iter   2: F=-213892.776159 eV  dr2=1.39e1  M=0.300 μB ∫|m|=4.197 μB
SCF iter  12: F=-213901.049414 eV  dr2=2.47e-4  M=0.027 μB ∫|m|=0.175 μB
SCF iter  23: F=-213901.050010 eV  dr2=6.86e-11  M=-0.000 μB ∫|m|=0.000 μB
SCF converged after 23 iterations
Magnetization: -0.0002 μB (250.9999 up, 251.0001 down)
Absolute magnetization: 0.0004 μB (∫|ρ↑−ρ↓|, with the PAW one-centre terms)
E sigma→0 (E₀):  -213901.008999 eV

Fixed total moments in r²SCAN, polymorph F1-6
M (μB a cell)  E (eV)         above M = 0 (meV a cell)
1.0            -213900.99781  11.18
2.0            -213900.95441  54.59
4.0            -213900.71856  290.44
8.0            -213899.58584  1423.15
16.0           -213895.30482  5704.18

Our DFT code, spin-polarised r²SCAN, polymorph S14, seeded moments: parallel (some lines and columns)
Crystal: 40 atoms, lattice volume = 841.132 Å³
Starting moments: Σ|m| = 40 μB on 40 of 40 sites
SCF iter   1: F=-213870.245448 eV  dr2=4.02e1  M=4.294 μB ∫|m|=4.298 μB
SCF iter   2: F=-213888.347746 eV  dr2=1.82e1  M=3.317 μB ∫|m|=3.324 μB
SCF iter  11: F=-213900.533340 eV  dr2=4.79e-4  M=-0.041 μB ∫|m|=0.138 μB
SCF iter  21: F=-213900.533501 eV  dr2=1.58e-9  M=0.000 μB ∫|m|=0.001 μB
SCF converged after 21 iterations
Magnetization: 0.0004 μB (251.0002 up, 250.9998 down)
Absolute magnetization: 0.0007 μB (∫|ρ↑−ρ↓|, with the PAW one-centre terms)
E sigma→0 (E₀):  -213900.494606 eV

Our DFT code, spin-polarised r²SCAN, polymorph S14, seeded moments: opposed 1 (some lines and columns)
Crystal: 40 atoms, lattice volume = 841.132 Å³
Starting moments: Σ|m| = 40 μB on 40 of 40 sites
SCF iter   1: F=-213869.160805 eV  dr2=4.14e1  M=-0.327 μB ∫|m|=4.846 μB
SCF iter   2: F=-213888.326205 eV  dr2=1.81e1  M=-0.282 μB ∫|m|=4.126 μB
SCF iter  12: F=-213900.532967 eV  dr2=1.11e-4  M=0.018 μB ∫|m|=0.113 μB
SCF iter  22: F=-213900.533501 eV  dr2=1.98e-10  M=-0.000 μB ∫|m|=0.000 μB
SCF converged after 22 iterations
Magnetization: -0.0000 μB (251.0000 up, 251.0000 down)
Absolute magnetization: 0.0004 μB (∫|ρ↑−ρ↓|, with the PAW one-centre terms)
E sigma→0 (E₀):  -213900.494606 eV

Our DFT code, spin-polarised r²SCAN, polymorph S14, seeded moments: opposed 2 (some lines and columns)
Crystal: 40 atoms, lattice volume = 841.132 Å³
Starting moments: Σ|m| = 40 μB on 40 of 40 sites
SCF iter   1: F=-213869.597265 eV  dr2=4.10e1  M=-0.137 μB ∫|m|=4.840 μB
SCF iter   2: F=-213888.239941 eV  dr2=1.82e1  M=-0.222 μB ∫|m|=4.138 μB
SCF iter  11: F=-213900.533001 eV  dr2=9.93e-5  M=0.021 μB ∫|m|=0.164 μB
SCF iter  20: F=-213900.533501 eV  dr2=1.55e-9  M=0.000 μB ∫|m|=0.001 μB
SCF converged after 20 iterations
Magnetization: 0.0001 μB (251.0001 up, 250.9999 down)
Absolute magnetization: 0.0005 μB (∫|ρ↑−ρ↓|, with the PAW one-centre terms)
E sigma→0 (E₀):  -213900.494606 eV

Fixed total moments in r²SCAN, polymorph S14
M (μB a cell)  E (eV)         above M = 0 (meV a cell)
1.0            -213900.48192  12.69
2.0            -213900.41793  76.68
4.0            -213900.17975  314.85
8.0            -213899.07588  1418.72
16.0           -213894.43653  6058.08

Our DFT code, spin-polarised r²SCAN, polymorph S4, seeded moments: parallel (some lines and columns)
Crystal: 40 atoms, lattice volume = 836.298 Å³
Starting moments: Σ|m| = 40 μB on 40 of 40 sites
SCF iter   1: F=-213861.997024 eV  dr2=4.92e1  M=3.951 μB ∫|m|=3.956 μB
SCF iter   2: F=-213889.508325 eV  dr2=1.68e1  M=3.358 μB ∫|m|=3.363 μB
SCF iter  12: F=-213900.444811 eV  dr2=1.12e-4  M=-0.067 μB ∫|m|=0.088 μB
SCF iter  22: F=-213900.444977 eV  dr2=3.44e-10  M=0.000 μB ∫|m|=0.000 μB
SCF converged after 22 iterations
Magnetization: 0.0000 μB (251.0000 up, 251.0000 down)
Absolute magnetization: 0.0002 μB (∫|ρ↑−ρ↓|, with the PAW one-centre terms)
E sigma→0 (E₀):  -213900.395541 eV

Our DFT code, spin-polarised r²SCAN, polymorph S4, seeded moments: opposed 1 (some lines and columns)
Crystal: 40 atoms, lattice volume = 836.298 Å³
Starting moments: Σ|m| = 40 μB on 40 of 40 sites
SCF iter   1: F=-213863.500727 eV  dr2=4.77e1  M=-0.155 μB ∫|m|=4.673 μB
SCF iter   2: F=-213887.924088 eV  dr2=1.84e1  M=-0.188 μB ∫|m|=3.994 μB
SCF iter  10: F=-213900.442795 eV  dr2=8.08e-4  M=-0.018 μB ∫|m|=0.236 μB
SCF iter  19: F=-213900.444977 eV  dr2=5.81e-9  M=-0.000 μB ∫|m|=0.000 μB
SCF converged after 19 iterations
Magnetization: -0.0000 μB (251.0000 up, 251.0000 down)
Absolute magnetization: 0.0004 μB (∫|ρ↑−ρ↓|, with the PAW one-centre terms)
E sigma→0 (E₀):  -213900.395540 eV

Our DFT code, spin-polarised r²SCAN, polymorph S4, seeded moments: opposed 2 (some lines and columns)
Crystal: 40 atoms, lattice volume = 836.298 Å³
Starting moments: Σ|m| = 40 μB on 40 of 40 sites
SCF iter   1: F=-213863.311148 eV  dr2=4.79e1  M=-0.227 μB ∫|m|=4.752 μB
SCF iter   2: F=-213887.858417 eV  dr2=1.84e1  M=-0.091 μB ∫|m|=4.005 μB
SCF iter  11: F=-213900.444464 eV  dr2=4.29e-4  M=-0.006 μB ∫|m|=0.088 μB
SCF iter  20: F=-213900.444977 eV  dr2=1.35e-9  M=-0.000 μB ∫|m|=0.000 μB
SCF converged after 20 iterations
Magnetization: -0.0000 μB (251.0000 up, 251.0000 down)
Absolute magnetization: 0.0004 μB (∫|ρ↑−ρ↓|, with the PAW one-centre terms)
E sigma→0 (E₀):  -213900.395541 eV

Fixed total moments in r²SCAN, polymorph S4
M (μB a cell)  E (eV)         above M = 0 (meV a cell)
1.0            -213900.38985  5.69
2.0            -213900.35201  43.53
4.0            -213900.09601  299.53
8.0            -213898.8725   1523.04
16.0           -213894.40501  5990.53

Our DFT code, spin-polarised r²SCAN, polymorph S6, seeded moments: parallel (some lines and columns)
Crystal: 40 atoms, lattice volume = 842.474 Å³
Starting moments: Σ|m| = 40 μB on 40 of 40 sites
SCF iter   1: F=-213867.362576 eV  dr2=4.37e1  M=4.174 μB ∫|m|=4.178 μB
SCF iter   2: F=-213890.424817 eV  dr2=1.59e1  M=3.449 μB ∫|m|=3.452 μB
SCF iter  10: F=-213900.596671 eV  dr2=1.49e-3  M=0.098 μB ∫|m|=0.156 μB
SCF iter  19: F=-213900.597226 eV  dr2=6.00e-9  M=-0.000 μB ∫|m|=0.000 μB
SCF converged after 19 iterations
Magnetization: -0.0002 μB (250.9999 up, 251.0001 down)
Absolute magnetization: 0.0003 μB (∫|ρ↑−ρ↓|, with the PAW one-centre terms)
E sigma→0 (E₀):  -213900.557552 eV

Our DFT code, spin-polarised r²SCAN, polymorph S6, seeded moments: opposed 1 (some lines and columns)
Crystal: 40 atoms, lattice volume = 842.474 Å³
Starting moments: Σ|m| = 40 μB on 40 of 40 sites
SCF iter   1: F=-213862.826530 eV  dr2=4.82e1  M=-0.129 μB ∫|m|=4.911 μB
SCF iter   2: F=-213890.196035 eV  dr2=1.61e1  M=-0.223 μB ∫|m|=4.209 μB
SCF iter  11: F=-213900.597170 eV  dr2=5.93e-4  M=0.014 μB ∫|m|=0.138 μB
SCF iter  21: F=-213900.597226 eV  dr2=6.13e-10  M=-0.000 μB ∫|m|=0.000 μB
SCF converged after 21 iterations
Magnetization: -0.0000 μB (251.0000 up, 251.0000 down)
Absolute magnetization: 0.0003 μB (∫|ρ↑−ρ↓|, with the PAW one-centre terms)
E sigma→0 (E₀):  -213900.557551 eV

Our DFT code, spin-polarised r²SCAN, polymorph S6, seeded moments: opposed 2 (some lines and columns)
Crystal: 40 atoms, lattice volume = 842.474 Å³
Starting moments: Σ|m| = 40 μB on 40 of 40 sites
SCF iter   1: F=-213862.906366 eV  dr2=4.81e1  M=0.050 μB ∫|m|=4.837 μB
SCF iter   2: F=-213889.889159 eV  dr2=1.64e1  M=0.181 μB ∫|m|=3.981 μB
SCF iter  11: F=-213900.597632 eV  dr2=6.33e-4  M=-0.008 μB ∫|m|=0.060 μB
SCF iter  21: F=-213900.597226 eV  dr2=4.53e-10  M=-0.000 μB ∫|m|=0.000 μB
SCF converged after 21 iterations
Magnetization: -0.0000 μB (251.0000 up, 251.0000 down)
Absolute magnetization: 0.0001 μB (∫|ρ↑−ρ↓|, with the PAW one-centre terms)
E sigma→0 (E₀):  -213900.557551 eV

Fixed total moments in r²SCAN, polymorph S6
M (μB a cell)  E (eV)         above M = 0 (meV a cell)
1.0            -213900.53999  17.56
2.0            -213900.47729  80.26
4.0            -213900.20439  353.16
8.0            -213898.97782  1579.73
16.0           -213894.47809  6079.46
